# Phonons of Y5Sn3 in DFT: Y12ZnSn4

Calculated with VASP (r²SCAN+rVV10) and phonopy.

## The displacements

| Run | Atom | Displacement (Å) | Energy above the undisplaced cell (meV) | Restoring force over displacement (eV/Å²) | Electronic steps |
| --- | --- | --- | --- | --- | --- |
| 1 | Y 1 | −0.0161 0.0000 −0.0118 | 1.32 | 5.986 | 38 |
| 2 | Y 1 | 0.0081 0.0140 −0.0118 | 0.63 | 4.288 | 21 |
| 3 | Y 10 | −0.0161 0.0000 −0.0118 | 1.18 | 6.381 | 19 |
| 4 | Y 22 | −0.0161 0.0000 −0.0118 | 1.24 | 6.337 | 17 |
| 5 | Sn 31 | −0.0161 0.0000 −0.0118 | 1.25 | 6.505 | 16 |
| 6 | Sn 31 | 0.0081 0.0140 −0.0118 | 1.21 | 6.032 | 25 |
| 7 | Y 1 | 0.0161 0.0000 0.0118 | 1.01 | 5.988 | 24 |
| 8 | Y 1 | −0.0081 −0.0140 0.0118 | 1.08 | 4.364 | 24 |
| 9 | Sn 31 | 0.0161 0.0000 0.0118 | 1.34 | 6.495 | 23 |
| 10 | Sn 31 | −0.0081 −0.0140 0.0118 | 0.97 | 5.820 | 22 |
| 11 | Y 10 | 0.0161 0.0000 0.0118 | 1.08 | 6.405 | 32 |
| 12 | Y 22 | 0.0161 0.0000 0.0118 | 1.23 | 6.307 | 37 |

## The run that the report quotes

```
DAV:  10    -0.108291044778E+04   -0.49609E-05   -0.20182E-03 17536   0.516E-01    0.343E-01
DAV:  11    -0.108291051324E+04   -0.65459E-04   -0.66230E-04 16056   0.148E-01    0.317E-01
DAV:  12    -0.108291049943E+04    0.13813E-04   -0.11031E-04 14704   0.107E-01    0.325E-01
DAV:  13    -0.108291050901E+04   -0.95794E-05   -0.32857E-05 12368   0.170E-01    0.250E-01
DAV:  14    -0.108291050744E+04    0.15672E-05   -0.22455E-04 16760   0.282E-01    0.899E-02
DAV:  15    -0.108291051915E+04   -0.11714E-04   -0.80717E-05 16264   0.948E-02    0.747E-02
DAV:  16    -0.108291052059E+04   -0.14358E-05   -0.11669E-05  9456   0.383E-02
   1 F= -.10829105E+04 E0= -.10828513E+04  d E =-.118487E+00
```

```
  FREE ENERGIE OF THE ION-ELECTRON SYSTEM (eV)
  ---------------------------------------------------
  free  energy   TOTEN  =     -1082.91052059 eV

  energy  without entropy=    -1082.79203343  energy(sigma->0) =    -1082.85127701
 POSITION                                       TOTAL-FORCE (eV/Angst)
 -----------------------------------------------------------------------------------
     -1.07263     -1.85784     -8.20232         0.001459      0.009898     -0.003004
      3.39505      5.88040     -8.20232         0.006199      0.009513     -0.000550
     -1.07263     -1.85784    -14.76418         0.001520      0.011352     -0.003874
     -1.07263      1.85784    -14.76418         0.004215     -0.009762     -0.001350
     -1.07263      1.85784     -8.20232         0.006182     -0.010230     -0.001129
      3.39505     -5.88040     -8.20232         0.006774     -0.009622     -0.001022
     -2.14525      0.00000     -4.92139         0.011499     -0.000779      0.000981
      6.79010     -0.00000    -11.48325         0.010976      0.000374      0.001378
     -2.14525      0.00000    -11.48325         0.009406      0.003567     -0.000822
      4.46767     -2.57941     -6.56186        -0.032633      0.006196     -0.019107
     -4.46767     -2.57941     -6.56186        -0.000674      0.000602      0.000500
     -0.00000      5.15883     -6.56186         0.000132      0.000189      0.001370
      2.14525      0.00000    -14.76418        -0.011989     -0.000738     -0.000758
      2.14525     -0.00000     -8.20232        -0.010740     -0.000058     -0.000880
     -6.79010     -0.00000     -8.20232        -0.011323      0.000098     -0.001751
     -4.46767      2.57941     -6.56186        -0.002057      0.001427     -0.000196
     -0.00000     -5.15883     -6.56186         0.000513      0.000346     -0.000769
      4.46767      2.57941     -6.56186         0.000538     -0.001725     -0.000567
      1.07263     -1.85784     -4.92139        -0.004901      0.009480      0.000581
     -3.39505      5.88040    -11.48325        -0.005795      0.009866      0.000614
      1.07263     -1.85784    -11.48325        -0.040787     -0.005191      0.000237
     -4.46767     -2.57941     -9.84279        -0.009230      0.001551      0.003232
     -0.00000      5.15883     -9.84279        -0.000302     -0.000039     -0.000494
      4.46767     -2.57941     -9.84279         0.001316     -0.000741     -0.000680
     -3.39505     -5.88040    -11.48325        -0.013504     -0.018729     -0.000700
      1.07263      1.85784    -11.48325        -0.005823     -0.010719      0.000584
      1.07263      1.85784     -4.92139        -0.006136     -0.010251      0.000066
      0.00000     -5.15883     -9.84279        -0.016234      0.017433     -0.013783
      4.46767      2.57941     -9.84279        -0.000364      0.000059      0.000378
     -4.46767      2.57941     -9.84279        -0.001199     -0.000530      0.000671
     -1.77700     -3.04993    -11.49509         0.123159     -0.013198      0.046960
      2.70680      4.68831    -11.48325        -0.003095     -0.004595     -0.000990
      2.70680      4.68831     -4.92139        -0.002308     -0.005069     -0.001346
     -5.41360     -0.00000     -4.92139         0.007961      0.000358     -0.000644
      3.52175      0.00000    -11.48325         0.004165     -0.000732     -0.000084
     -5.41360      0.00000    -11.48325         0.004904      0.002854     -0.000524
      5.41360     -0.00000    -14.76418        -0.007086      0.000647      0.000240
      5.41360     -0.00000     -8.20232        -0.007387      0.002915     -0.000350
     -3.52175     -0.00000     -8.20232        -0.005011      0.000719      0.001463
      2.70680     -4.68831     -4.92139        -0.006634      0.003960     -0.000563
     -1.76088      3.04993    -11.48325        -0.002713      0.005058     -0.000196
      2.70680     -4.68831    -11.48325        -0.004944      0.007050     -0.000391
     -2.70680     -4.68831     -8.20232         0.002746      0.006481     -0.001384
      1.76088      3.04993     -8.20232         0.003538      0.004655      0.000681
     -2.70680     -4.68831    -14.76418         0.002086      0.004105     -0.003243
     -2.70680      4.68831    -14.76418         0.003031     -0.005520      0.000939
     -2.70680      4.68831     -8.20232         0.002073     -0.006112      0.001976
      1.76088     -3.04993     -8.20232        -0.001524     -0.006413     -0.001702
 -----------------------------------------------------------------------------------
    total drift:                                0.000995      0.003465      0.000669
```

## Frequencies at the wave vectors that the supercell holds, in THz

(−0.333, 0.333, 0.333): 1.71 1.82 1.82 2.05 2.05 2.10 2.24 2.26 2.26 2.48 2.48 2.82 2.90 2.92 2.92 3.06 3.06 3.28 3.28 3.32 3.45 3.47 3.47 3.56 3.56 3.61 3.84 3.93 3.93 3.95 4.18 4.25 4.35 4.35 4.42 4.42 4.57 4.77 4.89 4.89 5.22 5.40 5.42 5.42 5.61 5.61 5.85 5.85

Further known sources of error: the electrons' incomplete convergence.
